# The study of a defect in HSE06 for S2: CaAlSClO

Its self-consistent runs, the preliminary ones and those for corrections included. Energies and band edges depend on the cutoff and k-points, and different programs and functionals share no zero. A gap that is reported also takes in k-points off these meshes
| Program | Functional | Cutoff (eV) | Cell | Å³/atom | k-points | Energy (eV) | Band edges on its mesh (eV) | Pressure (GPa) | Largest force (eV/Å) |
| --- | --- | --- | --- | --- | --- | --- | --- | --- | --- |
| Our DFT code | r2scan+rvv10 | 500 | Ca12Al12O12S12Cl12 | 20.964 | 7 | −59130.44372 | 4.2506 7.7916 | 0.096 | 0.0579 |
| Our DFT code | r2scan+rvv10 | 500 | Ca12Al12O12S12Cl12 | 20.983 | 7 | −59130.44545 | 4.2459 7.7787 | −0.001 | 0.0096 |
| Our DFT code | r2scan+rvv10 | 500 | Ca12Al12O12S12Cl12 | 20.983 | 19 | −59130.44678 | 4.2373 7.7787 | −0.002 | 0.0096 |
| Our DFT code | r2scan (the frozen core as stored) | 500 | Ca12Al12O12S12Cl12 | 20.983 | 7 | −59162.44523 | 4.2551 7.8439 | 0.517 | 0.0535 |
| Our DFT code | r2scan (the frozen core as stored) | 500 | Ca12Al12O12S12Cl12 | 20.983 | 19 | −59162.44647 | 4.2469 7.8439 | 0.517 | 0.0535 |
| Our DFT code | r2scan (the frozen core as stored) | 500 | Ca12Al12O12S12Cl12 | 20.983 | 19 | −59162.44647 | 4.2469 7.8439 |  |  |
| Our DFT code | hse06 (the frozen core as stored) | 500 | Ca12Al12O12S12Cl12 | 20.983 | 3 | −58978.84908 | 3.8083 7.9769 |  |  |
| Our DFT code | r2scan (the frozen core as stored) | 500 | Ca12Al12O12S12Cl12 | 20.983 | 10 | −59162.44644 | 4.2550 7.8439 | 0.517 | 0.0535 |
| VASP | r2scan | 420 | Ca12Al12O12S12Cl12 | 20.983 | 10 | −559.68168 |  | 0.163 | 0.0755 |
| VASP | r2scan+rvv10 | 420 | Ca12Al12O12S12Cl12 | 20.983 | 10 | −548.68193 |  | −0.448 | 0.0580 |
| Our DFT code | r2scan | 500 | Ca12Al12O12S12Cl12 | 20.983 | 7 | −59162.47440 | 4.2607 7.8544 | 0.638 | 0.0295 |
| Our DFT code | r2scan | 500 | Ca12Al12O12S12Cl12 | 20.983 | 19 | −59162.47564 | 4.2525 7.8544 | 0.637 | 0.0295 |
| Our DFT code | r2scan | 500 | Ca12Al12O12S12Cl12 | 20.983 | 7 | −59162.47440 | 4.2607 7.8544 |  |  |

Its other runs
| Program | Run | Functional | Cutoff or basis | Atoms | k-mesh | Charge | Energy (eV) | Levels round the gap (eV) |
| --- | --- | --- | --- | --- | --- | --- | --- | --- |
| VASP | supercell | pbesol | 300 eV | 120 | one point |  | −702.78741 | 2.550 2.573 5.771 6.117 |
| VASP | supercell | pbesol | 300 eV | 120 | one point | +1 | −705.29120 | 2.564 2.616 5.624 5.901 |
| VASP | supercell | pbesol | 300 eV | 120 | one point | +1 | −705.77614 | 2.571 2.595 5.495 5.780 |
| VASP | supercell | pbesol | 300 eV | 120 | one point | +1 | −706.28423 | 2.561 2.610 5.636 5.856 |
| VASP | supercell | pbesol | 300 eV | 120 | one point | -1 | −696.52826 | 2.601 3.687 5.731 6.035 |
| VASP | supercell | pbesol | 300 eV | 120 | one point | -1 | −696.52823 | 2.610 3.687 5.737 6.040 |
| VASP | supercell | pbesol | 300 eV | 120 | one point | -1 | −696.52839 | 2.610 3.695 5.732 6.041 |
| VASP | supercell | pbesol | 300 eV | 120 | one point | -1 | −696.52832 | 2.608 3.674 5.732 6.035 |
| VASP | supercell | pbesol | 300 eV | 120 | one point | -1 | −696.52651 | 2.612 3.689 5.731 6.039 |
| VASP | supercell | pbesol | 300 eV | 120 | one point |  | −701.00321 | 2.567 4.780 5.790 6.047; 2.564 2.582 5.491 5.854 |
| VASP | supercell | pbesol | 300 eV | 120 | one point |  | −700.91027 | 2.637 4.319 5.767 6.067; 2.531 2.642 5.192 5.812 |
| VASP | supercell | pbesol | 300 eV | 120 | one point |  | −701.00167 | 2.567 4.788 5.788 6.057; 2.566 2.583 5.498 5.853 |
| VASP | supercell | r2scan+rvv10 | 420 eV | 120 | one point |  | −1097.34693 | 2.282 2.302 6.106 6.298 |
| VASP | supercell | r2scan+rvv10 | 420 eV | 120 | one point | +1 | −1098.45332 | 2.297 2.358 5.887 6.120 |
| VASP | supercell | r2scan+rvv10 | 420 eV | 120 | one point | -1 | −1088.89627 | 2.350 3.480 6.059 6.206 |
| VASP | supercell | r2scan+rvv10 | 420 eV | 120 | one point |  | −1093.22592 | 2.301 4.528 6.109 6.286; 2.300 2.317 5.830 6.175 |
| VASP | supercell | pbesol | 300 eV | 120 | one point |  | −702.78405 | 2.540 2.543 5.767 6.113 |
| VASP | supercell | hse06 | 420 eV | 120 | one point | +1 | −794.56465 | 1.861 1.923 6.108 6.360 |
| VASP | supercell | hse06 | 420 eV | 120 | one point |  | −790.82161 | 1.854 1.868 6.323 6.679 |
| VASP | supercell | hse06 | 420 eV | 120 | one point |  | −789.25237 | 1.877 4.350 6.319 6.537; 1.867 1.878 5.986 6.392 |
| VASP | supercell | hse06 | 420 eV | 120 | one point | -1 | −784.92130 | 1.928 3.194 6.272 6.493 |
